# Piezoelectricity, polarisation and second harmonics: NaZn2AsSe, polymorph F2-1

The nominal charges in NaZn2AsSe are Na +1, Zn +2, As -3 and Se -2.

Settings, polymorph F2-1 of NaZn2AsSe
Our DFT code, 500 eV, 0 K, no spin or spin–orbit coupling; structure and forces: r²SCAN+rVV10; field response: r²SCAN
error bars cover: the Born charges and frequencies, but not the strained cells' k-mesh, cutoff or step; for any second harmonics, the program's bound; never the functional's error or temperature
not calculated: domains, averaging over orderings

Piezoelectric stress tensor e (C/m²), atoms free, polymorph F2-1 of NaZn2AsSe, point group m, single domain
   xx      yy     zz      yz     xz     xy
x  0.000   0.000  0.000   0.001  0.020  -0.007
y  -0.007  0.007  0.000   0.019  0.001  0.000
z  0.032   0.031  -0.048  0.000  0.000  0.001
largest in size: 0.05 ± 0.01 C/m², unsettled on its k-mesh

Piezoelectric strain tensor d
lowest elastic eigenvalue, with shear constants doubled: 30.7 GPa; lowest mode: 13 cm⁻¹
largest entry: d₁₅ = 1.3 pC/N
largest longitudinal over all directions: 1.0 ± 0.1 pC/N, unsettled on its k-mesh

Polarisation, linear in the Born charges, from the nearest centrosymmetric arrangement in the cell
largest shift: 1.10 Å
polarisation: undefined, no reference near enough

Static second-harmonic coefficients
not calculated

Wall time and hardware
Our DFT code, r²SCAN+rVV10, the stress and forces of a strained cell: 30 atoms (Cm at rest), 11×11×1 k-points, 500 eV, 9.6 min (median of 12 runs) on 16 CPU threads
